# Phonons of Ca2ScF7 in DFT: Ca3Sc2Cr2S3F18

Calculated with VASP (r²SCAN+rVV10) and phonopy.

## The displacements

| Run | Atom | Displacement (Å) | Energy above the undisplaced cell (meV) | Restoring force over displacement (eV/Å²) | Electronic steps |
| --- | --- | --- | --- | --- | --- |
| 1 | Ca 1 | 0.0109 0.0000 0.0168 | 2.82 | 6.946 | 11 |
| 2 | Ca 1 | 0.0111 0.0000 −0.0166 | 3.12 | 7.012 | 11 |
| 3 | Ca 1 | 0.0000 0.0200 0.0000 | 3.29 | 8.802 | 10 |
| 4 | Ca 9 | 0.0109 0.0000 0.0168 | 3.10 | 8.175 | 9 |
| 5 | Ca 9 | 0.0111 0.0000 −0.0166 | 3.42 | 8.475 | 9 |
| 6 | Ca 9 | 0.0000 0.0200 0.0000 | 2.92 | 6.781 | 9 |
| 7 | Sc 17 | 0.0109 0.0000 0.0168 | 5.18 | 18.315 | 9 |
| 8 | Sc 17 | 0.0111 0.0000 −0.0166 | 5.63 | 19.879 | 9 |
| 9 | Sc 17 | 0.0000 0.0200 0.0000 | 5.77 | 21.194 | 40 |
| 10 | F 25 | 0.0109 0.0000 0.0168 | 3.38 | 8.265 | 9 |
| 11 | F 25 | 0.0111 0.0000 −0.0166 | 3.36 | 10.264 | 9 |
| 12 | F 25 | 0.0000 0.0200 0.0000 | 2.66 | 3.811 | 9 |
| 13 | F 33 | 0.0109 0.0000 0.0168 | 2.99 | 8.067 | 9 |
| 14 | F 33 | 0.0111 0.0000 −0.0166 | 3.06 | 7.695 | 9 |
| 15 | F 33 | 0.0000 0.0200 0.0000 | 3.10 | 7.627 | 9 |
| 16 | F 41 | 0.0109 0.0000 0.0168 | 2.57 | 5.040 | 9 |
| 17 | F 41 | 0.0111 0.0000 −0.0166 | 2.39 | 2.996 | 9 |
| 18 | F 41 | 0.0000 0.0200 0.0000 | 3.97 | 11.877 | 11 |
| 19 | F 49 | 0.0109 0.0000 0.0168 | 3.06 | 7.529 | 9 |
| 20 | F 49 | 0.0111 0.0000 −0.0166 | 3.65 | 9.864 | 9 |
| 21 | F 49 | 0.0000 0.0200 0.0000 | 2.20 | 4.005 | 9 |
| 22 | F 57 | 0.0109 0.0000 0.0168 | 2.97 | 5.480 | 9 |
| 23 | F 57 | 0.0111 0.0000 −0.0166 | 2.63 | 6.356 | 11 |
| 24 | F 57 | 0.0000 0.0200 0.0000 | 3.54 | 9.815 | 9 |
| 25 | F 65 | 0.0109 0.0000 0.0168 | 3.24 | 8.397 | 11 |
| 26 | F 65 | 0.0111 0.0000 −0.0166 | 2.61 | 5.080 | 9 |
| 27 | F 65 | 0.0000 0.0200 0.0000 | 3.03 | 6.875 | 9 |
| 28 | F 73 | 0.0109 0.0000 0.0168 | 2.94 | 8.343 | 9 |
| 29 | F 73 | 0.0111 0.0000 −0.0166 | 2.89 | 5.999 | 40 |
| 30 | F 73 | 0.0000 0.0200 0.0000 | 2.80 | 6.239 | 9 |
| 31 | Ca 1 | −0.0109 0.0000 −0.0168 | 3.07 | 6.969 | 9 |
| 32 | Ca 1 | −0.0111 0.0000 0.0166 | 2.79 | 6.947 | 9 |
| 33 | Ca 1 | 0.0000 −0.0200 0.0000 | 3.34 | 8.721 | 11 |
| 34 | Ca 9 | −0.0109 0.0000 −0.0168 | 3.25 | 8.061 | 11 |
| 35 | Ca 9 | −0.0111 0.0000 0.0166 | 3.08 | 8.442 | 11 |
| 36 | Ca 9 | 0.0000 −0.0200 0.0000 | 2.92 | 6.843 | 9 |
| 37 | Sc 17 | −0.0109 0.0000 −0.0168 | 5.26 | 18.345 | 10 |
| 38 | Sc 17 | −0.0111 0.0000 0.0166 | 5.42 | 19.846 | 9 |
| 39 | Sc 17 | 0.0000 −0.0200 0.0000 | 5.88 | 21.477 | 40 |
| 40 | F 25 | −0.0109 0.0000 −0.0168 | 3.11 | 8.637 | 9 |
| 41 | F 25 | −0.0111 0.0000 0.0166 | 3.72 | 9.639 | 9 |
| 42 | F 25 | 0.0000 −0.0200 0.0000 | 1.95 | 3.776 | 9 |
| 43 | F 33 | −0.0109 0.0000 −0.0168 | 3.40 | 8.325 | 9 |
| 44 | F 33 | −0.0111 0.0000 0.0166 | 3.16 | 7.841 | 9 |
| 45 | F 33 | 0.0000 −0.0200 0.0000 | 3.09 | 7.860 | 9 |
| 46 | F 41 | −0.0109 0.0000 −0.0168 | 2.55 | 4.980 | 9 |
| 47 | F 41 | −0.0111 0.0000 0.0166 | 1.91 | 2.955 | 11 |
| 48 | F 41 | 0.0000 −0.0200 0.0000 | 4.01 | 12.656 | 9 |
| 49 | F 49 | −0.0109 0.0000 −0.0168 | 3.07 | 7.573 | 9 |
| 50 | F 49 | −0.0111 0.0000 0.0166 | 3.56 | 10.614 | 9 |
| 51 | F 49 | 0.0000 −0.0200 0.0000 | 2.49 | 3.909 | 9 |
| 52 | F 57 | −0.0109 0.0000 −0.0168 | 2.31 | 5.463 | 9 |
| 53 | F 57 | −0.0111 0.0000 0.0166 | 2.97 | 6.162 | 9 |
| 54 | F 57 | 0.0000 −0.0200 0.0000 | 3.42 | 9.433 | 9 |
| 55 | F 65 | −0.0109 0.0000 −0.0168 | 3.28 | 8.644 | 9 |
| 56 | F 65 | −0.0111 0.0000 0.0166 | 2.55 | 5.105 | 11 |
| 57 | F 65 | 0.0000 −0.0200 0.0000 | 2.84 | 6.943 | 9 |
| 58 | F 73 | −0.0109 0.0000 −0.0168 | 3.38 | 7.719 | 9 |
| 59 | F 73 | −0.0111 0.0000 0.0166 | 2.59 | 5.794 | 40 |
| 60 | F 73 | 0.0000 −0.0200 0.0000 | 2.79 | 6.177 | 11 |

## The run that the report quotes

```
DAV:  34    -0.796434245334E+03    0.21093E-07   -0.12953E-08   536   0.798E-04    0.232E-03
DAV:  35    -0.796434245323E+03    0.10652E-07   -0.11454E-08   536   0.585E-04    0.225E-03
DAV:  36    -0.796434245306E+03    0.16997E-07   -0.94866E-09   536   0.730E-04    0.211E-03
DAV:  37    -0.796434245281E+03    0.24862E-07   -0.10896E-08   536   0.507E-04    0.190E-03
DAV:  38    -0.796434245279E+03    0.24229E-08   -0.76754E-09   536   0.687E-04    0.187E-03
DAV:  39    -0.796434245279E+03    0.13097E-09   -0.55333E-09   520   0.405E-04    0.189E-03
DAV:  40    -0.796434245277E+03    0.13024E-08   -0.45279E-09   512   0.474E-04
   1 F= -.79643425E+03 E0= -.79643425E+03  d E =-.246716E-27
```

```
  FREE ENERGIE OF THE ION-ELECTRON SYSTEM (eV)
  ---------------------------------------------------
  free  energy   TOTEN  =      -796.43424528 eV

  energy  without entropy=     -796.43424528  energy(sigma->0) =     -796.43424528
 POSITION                                       TOTAL-FORCE (eV/Angst)
 -----------------------------------------------------------------------------------
      3.70832      1.68268      0.29740         0.002627     -0.023229     -0.010907
      8.90312      1.68268      0.28604         0.004860     -0.045358     -0.016816
      6.71441      7.48436     -4.25807        -0.001682     -0.014144      0.011820
      6.64814      7.48436      3.61780        -0.002382     -0.014542      0.011246
      6.68127      9.92067     -0.32013         0.005881      0.023315      0.003847
      1.48648      9.92067     -0.30877        -0.007150      0.021937      0.008337
      3.67519      4.11899      4.23534         0.000209      0.027796     -0.031596
      3.74146      4.11899     -3.64053         0.003015      0.018752     -0.010502
      7.82551      2.98478     -1.53155         0.036992     -0.060670     -0.001849
      2.63071      2.98478     -1.52019         0.018403     -0.007709      0.004692
      7.79202      8.78646     -2.44048        -0.003988      0.013129     -0.001457
      2.59722      8.78646     -2.42911        -0.010659      0.003576     -0.003962
      2.56409      8.61858      1.50882        -0.011331      0.005823     -0.003942
      7.75888      8.61858      1.49746        -0.009189      0.005751     -0.006886
      2.59758      2.81690      2.41775         0.009521     -0.005168      0.002622
      7.79238      2.81690      2.40639         0.010760     -0.002829      0.004996
      1.60412      0.48647      1.59998        -0.012259     -0.007501      0.005972
      6.79892      0.48647      1.58862        -0.011525     -0.008728      0.007027
      3.55754      6.28815      2.32659         0.010038      0.005214     -0.007797
      8.75234      6.28815      2.31523         0.010216      0.004913     -0.005895
      8.78548     11.11689     -1.62271        -0.014630     -0.147775      0.000638
      3.59068     11.11689     -1.61134         0.008088     -0.002827     -0.006777
      6.83205      5.31521     -2.34932        -0.017004      0.013684      0.006021
      1.63726      5.31521     -2.33795        -0.007033      0.012615      0.006602
      5.13455      1.20036      4.48134        -0.000426     -0.025602     -0.002892
      5.20081      1.20036     -3.39453        -0.002689      0.000495      0.003261
      5.22192      7.00203     -0.56613         0.004243      0.010593     -0.002887
      5.15565      7.00203      7.30974         0.004484      0.015278     -0.002467
      5.25505     10.40300     -4.50407         0.005935     -0.006331     -0.003520
      5.18878     10.40300      3.37180         0.001629     -0.005055      0.002588
      5.16768      4.60132      0.54341        -0.004706     -0.004888      0.001717
      5.23395      4.60132     -7.33246        -0.002938     -0.000326      0.013296
      5.16748      2.60389      2.31867        -0.007550     -0.007747     -0.014611
      5.23375      2.60389     -5.55720        -0.006711     -0.005852     -0.013582
      5.25525      8.40557     -6.27934         0.005722      0.003802      0.013322
      5.18898      8.40557      1.59653         0.006851      0.002633      0.014982
      5.22211      8.99947     -2.34140         0.008213      0.007446      0.015372
      5.15584      8.99947      5.53447        -0.000239      0.016694      0.018264
      5.13435      3.19779      6.25661        -0.032645     -0.066166     -0.019296
      5.20062      3.19779     -1.61926        -0.014026     -0.002783     -0.014949
      5.96570      4.95470     -4.95034        -0.001281     -0.001483      0.001303
      5.89943      4.95470      2.92553        -0.000141     -0.001098     -0.001067
      4.45703     10.75638      0.98968         0.002463     -0.004966     -0.000474
      9.65183     10.75638      0.97832        -0.002260     -0.004636     -0.012922
      4.42389      6.64865      4.92761         0.003586      0.014020     -0.003980
      4.49016      6.64865     -2.94826         0.002107      0.008157     -0.001884
      5.93257      0.84698     -1.01241         0.004051     -0.007485     -0.001785
      0.73777      0.84698     -1.00104         0.011406     -0.038279     -0.001037
      7.85979      1.20692     -3.29721         0.003937     -0.036384      0.006808
      2.66499      1.20692     -3.28585         0.003439     -0.007464      0.012285
      7.75774      7.00860     -0.67481        -0.006132      0.008636     -0.010993
      2.56294      7.00860     -0.66345        -0.005237      0.003210     -0.011187
      2.52981     10.39643      3.27448        -0.003657      0.002394     -0.005321
      7.72460     10.39643      3.26312        -0.006996      0.000728     -0.010736
      2.63186      4.59476      0.65209         0.005962      0.002252      0.011611
      7.82666      4.59476      0.64072         0.003457      0.006255      0.019455
      1.38391      6.52854      1.37615        -0.002363     -0.010193      0.007789
      6.57871      6.52854      1.36479        -0.000452     -0.010333      0.008450
      3.77775      0.72686      2.55042         0.002140      0.014761     -0.018521
      3.84402      0.72686     -5.32545         0.000804      0.015237     -0.007184
      9.00569      5.07482     -1.39888         0.008436     -0.053846     -0.013132
      3.81089      5.07482     -1.38752         0.000470     -0.006745     -0.008658
      6.61184     10.87650     -2.57315        -0.040672     -0.006978     -0.007261
      6.54557     10.87650      5.30272         0.030043     -0.011342     -0.004555
      1.38015      2.56920      0.42527        -0.021247      0.021022     -0.006804
      6.57494      2.56920      0.41391         0.012286      0.013856     -0.009127
      3.78152      8.37088      3.50130         0.004875     -0.013922     -0.012179
      3.84779      8.37088     -4.37457         0.003776     -0.007951     -0.006381
      9.00945      9.03415     -0.44800         0.004533     -0.037213      0.007376
      3.81465      9.03415     -0.43663         0.003971     -0.005170     -0.008143
      6.60808      3.23248     -3.52403         0.013171      0.006793      0.025861
      6.54181      3.23248      4.35184        -0.024889      0.008068      0.028401
      9.25481      1.44749     -1.70283         0.007386      0.430869      0.049509
      4.06001      1.46749     -1.69147        -0.002426      0.021226      0.004331
      6.36272      7.26917     -2.26920         0.001148     -0.020692     -0.003523
      6.29646      7.26917      5.60667         0.004668     -0.022225     -0.003950
      1.13479     10.13587      1.68010         0.008267     -0.006594      0.000740
      6.32959     10.13587      1.66874         0.001323     -0.002333      0.000151
      4.02687      4.33419      2.24647        -0.004508     -0.004175      0.019401
      4.09314      4.33419     -5.62940        -0.002371     -0.004191     -0.006697
 -----------------------------------------------------------------------------------
    total drift:                                0.000073      0.001335      0.000117
```

## Frequencies at the wave vectors that the supercell holds, in THz

(0.500, 0.500, 0.000): 1.46 1.46 2.05 2.05 3.34 3.34 3.61 3.61 3.69 3.69 3.85 3.85 3.98 3.98 4.10 4.10 4.32 4.32 4.60 4.60 4.80 4.80 4.92 4.92 5.15 5.15 5.19 5.19 5.53 5.53 5.79 5.79 5.86 5.86 6.03 6.03 6.29 6.29 6.38 6.38 6.46 6.46 6.64 6.64 6.79 6.79 7.06 7.06 7.22 7.22 7.34 7.34 7.39 7.39 7.58 7.58 7.85 7.85 8.12 8.12 8.21 8.21 8.58 8.58 8.60 8.60 9.00 9.00 9.16 9.16 9.25 9.25 9.66 9.66 9.94 9.94 9.97 9.97 10.01 10.01 10.25 10.25 10.63 10.63 10.68 10.68 10.88 10.88 10.98 10.98 11.05 11.05 11.38 11.38 11.43 11.43 11.57 11.57 11.64 11.64 12.02 12.02 12.09 12.09 12.56 12.56 13.35 13.35 13.90 13.90 14.76 14.76 15.07 15.07 15.25 15.25 15.44 15.44 15.68 15.68

Further known sources of error: the electrons' incomplete convergence.
